# The sliding calculation for TaSeN: Ta5Sb4As5Se8N18

Its self-consistent runs, the preliminary ones and those for corrections included. Energies and band edges depend on the cutoff and k-points, and different programs and functionals share no zero
| Program | Functional | Cutoff (eV) | Cell | Å³/atom | k-points | Energy (eV) | Pressure (GPa) | Largest force (eV/Å) |
| --- | --- | --- | --- | --- | --- | --- | --- | --- |
| VASP | r2scan+rvv10 | 600 | Ta2N2Se2 | 16.540 | 95 | −154.69537 | 0.068 | 0.0405 |
| VASP | r2scan+rvv10 | 600 | Ta2N2Se2 | 16.680 | 163 | −154.63623 | 0.315 | 0.1404 |
| VASP | r2scan+rvv10 | 600 | Ta2N2Se2 | 16.801 | 95 | −154.69216 | −0.069 | 0.0434 |
| VASP | r2scan+rvv10 | 600 | Ta2N2Se2 | 17.080 | 163 | −154.65275 | 0.017 | 0.0381 |
| VASP | r2scan+rvv10 | 600 | Ta2N2Se2 | 16.575 | 163 | −154.68638 | 0.102 | 0.0290 |
| VASP | r2scan+rvv10 | 600 | Ta2N2Se2 | 16.671 | 163 | −154.68725 | 0.039 | 0.0354 |
| VASP | r2scan+rvv10 | 600 | Ta2N2Se2 | 16.714 | 163 | −154.61553 | 0.407 | 0.1745 |
| VASP | r2scan+rvv10 | 600 | Ta2N2Se2 | 17.212 | 163 | −154.64259 | 0.014 | 0.0279 |
| VASP | r2scan+rvv10 | 600 | Ta2N2Se2 | 16.610 | 163 | −154.66904 | 0.176 | 0.0747 |
| VASP | r2scan+rvv10 | 600 | Ta2N2Se2 | 16.829 | 163 | −154.67345 | 0.025 | 0.0375 |
| VASP | r2scan+rvv10 | 600 | Ta2N2Se2 | 16.594 | 95 | −154.69271 | 0.055 | 0.0333 |
| VASP | r2scan+rvv10 | 600 | Ta2N2Se2 | 16.648 | 163 | −154.68278 | 0.078 | 0.0341 |
| VASP | r2scan+rvv10 | 600 | Ta2N2Se2 | 17.244 | 43 | −154.63282 | 0.057 | 0.0228 |
| VASP | r2scan+rvv10 | 600 | Ta2N2Se2 | 17.383 | 43 | −154.63455 | −0.012 | 0.0185 |
